# Charges and bonding: CaAlSClO, polymorph S6

Calculated with VASP (r²SCAN+rVV10, r²SCAN and HSE06).

The nominal charges in CaAlSClO are Ca +2, Al +3, S -2, Cl -1 and O -2.

Charges and bonding of CaAlSClO in polymorph S6
Structure: S6 (P1), 60 atoms
Method: Bader basins of the density in r²SCAN with rVV10, by critic2

Bader charges (e) and basin volumes (Å³), as each element's mean (± is the change with lighter settings and to HSE06, and at least 0.01)
Ca: +1.57 ± 0.01, nominal charge +2, volume 13.9, sites from +1.53 to +1.60
Al: +2.44 ± 0.01, nominal charge +3, volume 4.1
S: -1.50 ± 0.01, nominal charge -2, volume 33.6, sites from -1.51 to -1.48
Cl: -0.81 ± 0.01, nominal charge -1, volume 36.4, sites from -0.82 to -0.80
O: -1.69 ± 0.01, nominal charge -2, volume 16.2
Nominal charges are assumed with the formula, for every polymorph alike, and need not be this structure's oxidation states

Hirshfeld charges (e), as each element's mean
Ca +0.29, Al +0.38, S -0.26, Cl -0.14, O -0.27

Least density on the line between neighbours (e/Å³), as a mean, with their mean distance and the ELF there
Al–O: 0.59 at 1.81 Å, ELF 0.74
Al–S: 0.52 at 2.16 Å, ELF 0.86
Ca–S: 0.19 at 2.80 Å, ELF 0.11
Ca–Cl: 0.17 at 2.81 Å, ELF 0.07
Ca–Ca: 0.05 at 3.79 Å, ELF 0.04
Only the outer shell of Al counts in this ELF, which raises it beside that element even where a bond is ionic. A high value there doesn't show covalent bonding.

Range of the smooth density's electrostatic energy at the nuclei, among each element's sites (eV; not core levels: no exchange, correlation or one-centre terms)
Ca 0.78, Al 0.45, S 0.65, Cl 0.67, O 0.19

Wall time and hardware
Rough PBE steps, only to start the orbitals (for the charges), in VASP at 600 eV, 60 atoms of S6 (P1), 4 k-points, 255 bands: 147 s on 60 CPU cores (Intel(R) Xeon(R) Processor)
r²SCAN+rVV10, self-consistent (for the charges), in VASP at 600 eV, 60 atoms of S6 (P1), 4 k-points, 255 bands: 227 s on 60 CPU cores (Intel(R) Xeon(R) Processor)
r²SCAN+rVV10, ELF of converged orbitals (for the charges), in VASP at 600 eV, 60 atoms of S6 (P1), 4 k-points, 255 bands: 11 s on 60 CPU cores (Intel(R) Xeon(R) Processor)
Rough PBE steps, only to start the orbitals (for the charges' error bars), in VASP at 500 eV, 60 atoms of S6 (P1), 2 k-points, 255 bands: 151 s on 60 CPU cores (Intel(R) Xeon(R) Processor)
r²SCAN, self-consistent (for the charges' error bars), in VASP at 500 eV, 60 atoms of S6 (P1), 2 k-points, 255 bands: 172 s on 60 CPU cores (Intel(R) Xeon(R) Processor)
HSE06, self-consistent from converged r²SCAN orbitals (for the charges' error bars), in VASP at 500 eV, 60 atoms of S6 (P1), 2 k-points, 270 bands: 567 s on 60 CPU cores (Intel(R) Xeon(R) Processor)
Bader basins in critic2, 60 atoms of S6 (P1), grid 128×192×270: 23.4 s with 16 CPU threads (Intel(R) Xeon(R) Processor)
Hirshfeld charges in critic2, 60 atoms of S6 (P1), grid 128×192×270: 39.9 s with 16 CPU threads (Intel(R) Xeon(R) Processor)
